# A search under pressure: K2Tl2Ag2Sn9Au3Cl27

DFT here is VASP in r²SCAN+rVV10.

S1 at 1.5 GPa, as DFT relaxed it:
P1; a 10.120, b 10.204, c 12.448, α 107.7, β 91.0, γ 100.5
K 0.171 0.667 0.381
K 0.515 0.786 0.986
Tl 0.410 0.047 0.710
Tl 0.712 0.929 0.392
Ag 0.084 0.088 0.328
Ag 0.403 0.176 0.110
Sn 0.808 0.120 0.040
Sn 0.913 0.388 0.496
Sn 0.001 0.891 0.719
Sn 0.595 0.679 0.603
Sn 0.750 0.380 0.867
Sn 0.787 0.533 0.203
Sn 0.169 0.431 0.010
Sn 0.086 0.823 0.041
Sn 0.441 0.261 0.479
Au 0.914 0.386 0.043
Au 0.667 0.430 0.540
Au 0.837 0.653 0.676
Cl 0.570 0.082 0.939
Cl 0.806 0.872 0.928
Cl 0.700 0.052 0.195
Cl 0.592 0.377 0.242
Cl 0.977 0.357 0.303
Cl 0.971 0.172 0.512
Cl 0.125 0.540 0.575
Cl 0.129 0.927 0.564
Cl 0.194 0.905 0.848
Cl 0.477 0.672 0.431
Cl 0.687 0.926 0.644
Cl 0.420 0.722 0.724
Cl 0.302 0.287 0.632
Cl 0.685 0.232 0.671
Cl 0.580 0.510 0.849
Cl 0.660 0.693 0.161
Cl 0.934 0.527 0.801
Cl 0.839 0.663 0.405
Cl 0.985 0.132 0.797
Cl 0.321 0.269 0.951
Cl 0.317 0.576 0.172
Cl 0.250 0.568 0.891
Cl 0.325 0.933 0.134
Cl 0.024 0.825 0.250
Cl 0.067 0.084 0.105
Cl 0.414 0.008 0.424
Cl 0.289 0.283 0.336
K has 7 or 8 Cl at 2.97–3.37 Å; Tl has 7 or 9 Cl at 3.09–3.47 Å; Ag has 4 or 5 Cl at 2.52–3.02 Å; Sn has 3 or 4 Cl at 2.37–2.94 Å; Au has 1 to 4 Cl at 2.57–3.95 Å (uncounted ones from 3.31); Sn–Au contacts of 2.55–2.60 Å.

VASP's OSZICAR for S1 at 1.5 GPa, and the stress from its OUTCAR, to which the script adds a correction for the finite basis (the Pulay stress):
       N       E                     dE             d eps       ncg     rms          rms(c)
DAV:   1    -0.731765154932E+03   -0.73177E+03   -0.10022E+01  9816   0.216E+01    0.768E+00
DAV:   2    -0.731780630215E+03   -0.15475E-01   -0.12313E+00 11152   0.112E+01    0.480E+00
DAV:   3    -0.731794300126E+03   -0.13670E-01   -0.30236E-01  8936   0.653E+00    0.144E+00
DAV:   4    -0.731813572136E+03   -0.19272E-01   -0.26668E-01 10880   0.348E+00    0.110E+00
DAV:   5    -0.731815817969E+03   -0.22458E-02   -0.34435E-02 11168   0.140E+00    0.730E-01
DAV:   6    -0.731814880253E+03    0.93772E-03   -0.70529E-03 11200   0.667E-01    0.245E-01
DAV:   7    -0.731814611998E+03    0.26825E-03   -0.42292E-03 11040   0.392E-01    0.985E-02
DAV:   8    -0.731814437027E+03    0.17497E-03   -0.13642E-03  9296   0.271E-01    0.616E-02
DAV:   9    -0.731814407769E+03    0.29258E-04   -0.23978E-04  8264   0.125E-01    0.428E-02
DAV:  10    -0.731814296482E+03    0.11129E-03   -0.83945E-05  6456   0.109E-01    0.104E-02
DAV:  11    -0.731814302663E+03   -0.61810E-05   -0.18168E-05  4224   0.587E-02
   1 F= -.73181430E+03 E0= -.73181430E+03  d E =-.167568E-45
  in kB      15.05166    14.98468    14.74926     0.06222     0.12641     0.12012
  external pressure =       14.93 kB  Pullay stress =        0.00 kB

S2 at 1.5 GPa, as DFT relaxed it:
P1; a 10.008, b 10.260, c 12.511, α 107.3, β 90.7, γ 100.4
K 0.524 0.800 0.992
K 0.411 0.036 0.707
Tl 0.168 0.682 0.366
Tl 0.717 0.926 0.389
Ag 0.073 0.091 0.322
Ag 0.386 0.185 0.106
Sn 0.806 0.127 0.039
Sn 0.918 0.392 0.494
Sn 0.996 0.893 0.719
Sn 0.593 0.677 0.603
Sn 0.756 0.391 0.863
Sn 0.776 0.531 0.202
Sn 0.165 0.415 0.008
Sn 0.087 0.833 0.037
Sn 0.442 0.261 0.486
Au 0.906 0.392 0.040
Au 0.669 0.432 0.540
Au 0.841 0.653 0.671
Cl 0.565 0.085 0.942
Cl 0.812 0.883 0.926
Cl 0.709 0.043 0.191
Cl 0.596 0.360 0.242
Cl 0.972 0.352 0.300
Cl 0.972 0.178 0.515
Cl 0.134 0.543 0.561
Cl 0.130 0.933 0.567
Cl 0.195 0.908 0.844
Cl 0.471 0.668 0.433
Cl 0.684 0.923 0.639
Cl 0.419 0.724 0.728
Cl 0.306 0.285 0.641
Cl 0.676 0.232 0.678
Cl 0.596 0.533 0.846
Cl 0.628 0.678 0.167
Cl 0.949 0.518 0.788
Cl 0.835 0.659 0.401
Cl 0.977 0.131 0.794
Cl 0.319 0.263 0.927
Cl 0.308 0.496 0.179
Cl 0.260 0.591 0.924
Cl 0.323 0.936 0.140
Cl 0.992 0.835 0.238
Cl 0.079 0.099 0.097
Cl 0.422 0.011 0.434
Cl 0.287 0.276 0.344
K has 8 or 9 Cl at 3.01–3.35 Å; Tl has 8 Cl at 3.06–3.70 Å; Ag has 4 or 6 Cl at 2.50–3.08 Å (uncounted ones from 3.11); Sn has 3 or 4 Cl at 2.37–2.91 Å; Au has 1 to 6 Cl at 2.62–4.10 Å (uncounted ones from 3.40); Sn–Au contacts of 2.55–2.61 Å.

VASP's OSZICAR for S2 at 1.5 GPa, and the stress from its OUTCAR, to which the script adds a correction for the finite basis (the Pulay stress):
       N       E                     dE             d eps       ncg     rms          rms(c)
DAV:   1    -0.731736673857E+03   -0.73174E+03   -0.90066E+00  9832   0.198E+01    0.796E+00
DAV:   2    -0.731795342968E+03   -0.58669E-01   -0.10052E+00 11200   0.830E+00    0.472E+00
DAV:   3    -0.731821763714E+03   -0.26421E-01   -0.26589E-01 10144   0.457E+00    0.930E-01
DAV:   4    -0.731828611593E+03   -0.68479E-02   -0.11029E-01 11048   0.279E+00    0.764E-01
DAV:   5    -0.731829232318E+03   -0.62072E-03   -0.22215E-02 11200   0.106E+00    0.386E-01
DAV:   6    -0.731829030364E+03    0.20195E-03   -0.32107E-03 10920   0.521E-01    0.213E-01
DAV:   7    -0.731828733521E+03    0.29684E-03   -0.14172E-03 10840   0.245E-01    0.889E-02
DAV:   8    -0.731828389712E+03    0.34381E-03   -0.36827E-04  8336   0.200E-01    0.355E-02
DAV:   9    -0.731828403058E+03   -0.13346E-04   -0.29954E-04  7816   0.850E-02    0.282E-02
DAV:  10    -0.731828344384E+03    0.58674E-04   -0.15692E-05  4432   0.587E-02    0.155E-02
DAV:  11    -0.731828326670E+03    0.17714E-04   -0.10606E-05  4232   0.440E-02    0.441E-03
DAV:  12    -0.731828324019E+03    0.26512E-05   -0.97768E-06  4072   0.406E-02
   1 F= -.73182832E+03 E0= -.73182832E+03  d E =-.683399E-57
  in kB      14.78136    14.76669    14.50689     0.07997     0.15981     0.07419
  external pressure =       14.68 kB  Pullay stress =        0.00 kB

S4 at 1.5 GPa, as DFT relaxed it:
P1; a 10.049, b 10.302, c 12.375, α 106.4, β 91.8, γ 100.1
K 0.167 0.650 0.381
K 0.412 0.041 0.705
Tl 0.500 0.786 0.980
Tl 0.716 0.908 0.371
Ag 0.089 0.089 0.339
Ag 0.412 0.171 0.107
Sn 0.810 0.115 0.032
Sn 0.903 0.377 0.501
Sn 0.007 0.891 0.719
Sn 0.596 0.685 0.594
Sn 0.734 0.396 0.878
Sn 0.789 0.518 0.203
Sn 0.167 0.431 0.999
Sn 0.093 0.830 0.053
Sn 0.441 0.267 0.489
Au 0.914 0.376 0.039
Au 0.664 0.439 0.550
Au 0.837 0.661 0.676
Cl 0.570 0.083 0.931
Cl 0.808 0.872 0.926
Cl 0.698 0.048 0.187
Cl 0.591 0.370 0.244
Cl 0.966 0.344 0.308
Cl 0.955 0.158 0.513
Cl 0.117 0.524 0.579
Cl 0.139 0.915 0.562
Cl 0.203 0.912 0.853
Cl 0.479 0.665 0.415
Cl 0.685 0.926 0.627
Cl 0.412 0.727 0.706
Cl 0.292 0.270 0.634
Cl 0.682 0.235 0.689
Cl 0.565 0.516 0.834
Cl 0.662 0.670 0.142
Cl 0.921 0.540 0.813
Cl 0.841 0.652 0.403
Cl 0.989 0.127 0.792
Cl 0.329 0.281 0.957
Cl 0.303 0.597 0.159
Cl 0.240 0.556 0.870
Cl 0.329 0.946 0.151
Cl 0.023 0.830 0.257
Cl 0.065 0.083 0.108
Cl 0.433 0.021 0.434
Cl 0.286 0.284 0.341
K has 7 or 9 Cl at 3.05–3.61 Å; Tl has 8 Cl at 3.03–3.56 Å; Ag has 4 Cl at 2.53–2.84 Å; Sn has 3 or 4 Cl at 2.37–3.01 Å; Au has 1 to 6 Cl at 2.57–4.16 Å (uncounted ones from 3.29); Sn–Au contacts of 2.55–2.60 Å.

VASP's OSZICAR for S4 at 1.5 GPa, and the stress from its OUTCAR, to which the script adds a correction for the finite basis (the Pulay stress):
       N       E                     dE             d eps       ncg     rms          rms(c)
DAV:   1    -0.731723654154E+03   -0.73172E+03   -0.10505E+01  9536   0.262E+01    0.915E+00
DAV:   2    -0.731816662148E+03   -0.93008E-01   -0.27383E+00 10800   0.140E+01    0.489E+00
DAV:   3    -0.731812262967E+03    0.43992E-02   -0.37976E-01  9232   0.741E+00    0.150E+00
DAV:   4    -0.731843301258E+03   -0.31038E-01   -0.31387E-01 11008   0.261E+00    0.111E+00
DAV:   5    -0.731845682892E+03   -0.23816E-02   -0.26586E-02 11200   0.114E+00    0.792E-01
DAV:   6    -0.731843923342E+03    0.17596E-02   -0.48438E-03 10056   0.843E-01    0.407E-01
DAV:   7    -0.731843805144E+03    0.11820E-03   -0.94459E-03 11040   0.456E-01    0.998E-02
DAV:   8    -0.731843801656E+03    0.34884E-05   -0.15489E-03  9520   0.351E-01    0.870E-02
DAV:   9    -0.731843668634E+03    0.13302E-03   -0.35395E-04  8128   0.116E-01    0.562E-02
DAV:  10    -0.731843579834E+03    0.88801E-04   -0.54230E-05  5584   0.857E-02    0.202E-02
DAV:  11    -0.731843518332E+03    0.61501E-04   -0.15666E-04  6640   0.679E-02    0.218E-02
DAV:  12    -0.731843526950E+03   -0.86181E-05   -0.19195E-05  4208   0.662E-02
   1 F= -.73184353E+03 E0= -.73184353E+03  d E =-.613084E-55
  in kB      14.72034    14.66057    14.48734     0.01668     0.12133     0.13059
  external pressure =       14.62 kB  Pullay stress =        0.00 kB

AgAu3 at 1.5 GPa, as DFT relaxed it:
Pm-3m; a 4.082, b 4.082, c 4.082, α 90.0, β 90.0, γ 90.0
Ag 1a 0.000 0.000 0.000
Au 3c 0.000 0.500 0.500
Ag has 12 neighbours at 2.89 Å; Au has 12 neighbours at 2.89 Å.

VASP's OSZICAR for AgAu3 at 1.5 GPa, and the stress from its OUTCAR, to which the script adds a correction for the finite basis (the Pulay stress):
       N       E                     dE             d eps       ncg     rms          rms(c)
DAV:   1    -0.167383294420E+03   -0.16738E+03   -0.17787E+00  7392   0.157E+01    0.561E+00
DAV:   2    -0.167278738068E+03    0.10456E+00   -0.46783E-01  8416   0.131E+01    0.520E+00
DAV:   3    -0.167277440519E+03    0.12975E-02   -0.45578E-02  6480   0.265E+00    0.326E+00
DAV:   4    -0.167277260211E+03    0.18031E-03   -0.70685E-03  7696   0.882E-01    0.124E-01
DAV:   5    -0.167277170024E+03    0.90187E-04   -0.69300E-04  7328   0.543E-01    0.585E-02
DAV:   6    -0.167277190530E+03   -0.20506E-04   -0.74729E-05  8416   0.112E-01    0.158E-02
DAV:   7    -0.167277198508E+03   -0.79777E-05   -0.74128E-06  5888   0.336E-02    0.333E-03
DAV:   8    -0.167277199468E+03   -0.96080E-06   -0.27842E-07  3696   0.821E-03
   1 F= -.16727720E+03 E0= -.16727435E+03  d E =-.569901E-02
  in kB      13.25053    13.25053    13.25053    -0.00000    -0.00000     0.00000
  external pressure =       13.25 kB  Pullay stress =        0.00 kB

SnCl2 at 1.5 GPa, as DFT relaxed it:
Pnma; a 7.583, b 4.330, c 9.005, α 90.0, β 90.0, γ 90.0
Sn 4c 0.234 0.250 0.582
Cl 4c 0.475 0.750 0.842
Cl 4c 0.358 0.750 0.425
Sn has 7 Cl at 2.68–3.17 Å.

VASP's OSZICAR for SnCl2 at 1.5 GPa, and the stress from its OUTCAR, to which the script adds a correction for the finite basis (the Pulay stress):
       N       E                     dE             d eps       ncg     rms          rms(c)
DAV:   1    -0.157520793486E+03   -0.15752E+03   -0.34516E+00  2872   0.149E+01    0.239E+00
DAV:   2    -0.157561561784E+03   -0.40768E-01   -0.28072E-01  3304   0.747E+00    0.173E+00
DAV:   3    -0.157586833065E+03   -0.25271E-01   -0.70799E-02  3352   0.157E+00    0.262E-01
DAV:   4    -0.157588001646E+03   -0.11686E-02   -0.73208E-03  3200   0.562E-01    0.138E-01
DAV:   5    -0.157588134020E+03   -0.13237E-03   -0.94846E-04  3288   0.298E-01    0.885E-02
DAV:   6    -0.157587908145E+03    0.22588E-03   -0.71038E-04  2976   0.163E-01    0.225E-02
DAV:   7    -0.157587813351E+03    0.94794E-04   -0.73123E-05  2048   0.688E-02    0.744E-03
DAV:   8    -0.157587758915E+03    0.54436E-04   -0.12597E-05  1928   0.393E-02    0.418E-03
DAV:   9    -0.157587755599E+03    0.33159E-05   -0.23297E-06  1344   0.405E-02
   1 F= -.15758776E+03 E0= -.15758776E+03  d E =-.510418E-14
  in kB      14.50912    14.70797    14.52684    -0.00000     0.00000     0.00000
  external pressure =       14.58 kB  Pullay stress =        0.00 kB

AgCl at 1.5 GPa, as DFT relaxed it:
Fm-3m; a 5.457, b 5.457, c 5.457, α 90.0, β 90.0, γ 90.0
Ag 4b 0.500 0.000 0.000
Cl 4a 0.000 0.000 0.000
Ag has 6 Cl at 2.73 Å.

VASP's OSZICAR for AgCl at 1.5 GPa, and the stress from its OUTCAR, to which the script adds a correction for the finite basis (the Pulay stress):
       N       E                     dE             d eps       ncg     rms          rms(c)
DAV:   1    -0.258349372535E+02   -0.25835E+02   -0.69942E-01  1664   0.734E+00    0.979E-01
DAV:   2    -0.258275640190E+02    0.73732E-02   -0.33456E-02  1952   0.234E+00    0.645E-01
DAV:   3    -0.258264308168E+02    0.11332E-02   -0.30009E-03  1968   0.547E-01    0.261E-01
DAV:   4    -0.258262541253E+02    0.17669E-03   -0.85253E-04  1808   0.437E-01    0.336E-02
DAV:   5    -0.258262439441E+02    0.10181E-04   -0.88316E-05  1968   0.150E-01    0.169E-02
DAV:   6    -0.258262475149E+02   -0.35708E-05   -0.75138E-06  2096   0.224E-02    0.806E-03
DAV:   7    -0.258262491960E+02   -0.16810E-05   -0.90533E-07  1760   0.606E-03    0.103E-03
DAV:   8    -0.258262491770E+02    0.18913E-07   -0.93562E-08  1168   0.343E-03
   1 F= -.25826249E+02 E0= -.25826249E+02  d E =-.116216E-30
  in kB      10.08046    10.08046    10.08046     0.00000     0.00000    -0.00000
  external pressure =       10.08 kB  Pullay stress =        0.00 kB

Tl2SnCl6 at 1.5 GPa, as DFT relaxed it:
Fm-3m; a 9.694, b 9.694, c 9.694, α 90.0, β 90.0, γ 90.0
Tl 8c 0.250 0.250 0.750
Sn 4a 0.000 0.000 0.000
Cl 24e 0.750 0.000 0.000
Tl has 12 Cl at 3.43 Å; Sn has 6 Cl at 2.43 Å.

VASP's OSZICAR for Tl2SnCl6 at 1.5 GPa, and the stress from its OUTCAR, to which the script adds a correction for the finite basis (the Pulay stress):
       N       E                     dE             d eps       ncg     rms          rms(c)
DAV:   1    -0.175571639154E+03   -0.17557E+03   -0.15536E+00  1420   0.145E+01    0.200E+00
DAV:   2    -0.175564896569E+03    0.67426E-02   -0.18790E-01  1656   0.556E+00    0.136E+00
DAV:   3    -0.175566534108E+03   -0.16375E-02   -0.31033E-02  1628   0.236E+00    0.600E-01
DAV:   4    -0.175566811864E+03   -0.27776E-03   -0.35511E-03  1692   0.697E-01    0.271E-01
DAV:   5    -0.175566738064E+03    0.73800E-04   -0.40374E-04  1456   0.150E-01    0.576E-02
DAV:   6    -0.175566762896E+03   -0.24832E-04   -0.53633E-05  1696   0.813E-02    0.386E-02
DAV:   7    -0.175566756322E+03    0.65741E-05   -0.36427E-06   796   0.154E-02    0.915E-03
DAV:   8    -0.175566758354E+03   -0.20322E-05   -0.76972E-07   736   0.312E-02
   1 F= -.17556676E+03 E0= -.17556676E+03  d E =-.424972E-66
  in kB      14.63707    14.63707    14.63707    -0.00000     0.00000    -0.00000
  external pressure =       14.64 kB  Pullay stress =        0.00 kB

K2SnCl6 at 1.5 GPa, as DFT relaxed it:
P21/c; a 6.803, b 6.817, c 11.877, α 90.0, β 124.5, γ 90.0
K 4e 0.739 0.966 0.249
Sn 2a 0.000 0.000 0.000
Cl 4e 0.768 0.215 0.480
Cl 4e 0.691 0.714 0.475
Cl 4e 0.799 0.498 0.253
K has 10 Cl at 3.11–3.66 Å; Sn has 6 Cl at 2.43 Å.

VASP's OSZICAR for K2SnCl6 at 1.5 GPa, and the stress from its OUTCAR, to which the script adds a correction for the finite basis (the Pulay stress):
       N       E                     dE             d eps       ncg     rms          rms(c)
DAV:   1    -0.181995380728E+03   -0.18200E+03   -0.36604E+00  7480   0.148E+01    0.360E+00
DAV:   2    -0.181990051539E+03    0.53292E-02   -0.23395E-01  7840   0.389E+00    0.246E+00
DAV:   3    -0.181995625166E+03   -0.55736E-02   -0.54414E-02  7976   0.202E+00    0.710E-01
DAV:   4    -0.181996333887E+03   -0.70872E-03   -0.59457E-03  7286   0.501E-01    0.356E-01
DAV:   5    -0.181996048791E+03    0.28510E-03   -0.98821E-04  7608   0.220E-01    0.182E-01
DAV:   6    -0.181996046987E+03    0.18034E-05   -0.50217E-04  7444   0.104E-01    0.343E-02
DAV:   7    -0.181996021225E+03    0.25762E-04   -0.93581E-05  6048   0.577E-02    0.170E-02
DAV:   8    -0.181996016359E+03    0.48657E-05   -0.69500E-06  4006   0.274E-02
   1 F= -.18199602E+03 E0= -.18199602E+03  d E =-.623235E-30
  in kB      14.63247    14.69710    14.93938     0.00000     0.00000     0.03147
  external pressure =       14.76 kB  Pullay stress =        0.00 kB
